# Inelastic neutron scattering: SrMnAg2I8, polymorph S19

The nominal charges in SrMnAg2I8 are Sr +2, Mn +4, Ag +1 and I -1.

Inelastic neutron scattering of polymorph S19: peaks of a powder's coherent one-phonon spectrum at 20 K, from the learned potential's phonons, averaged over Q from 2 to 10 1/Å
A peak is a bin, 0.31 meV wide, that stands over three combined standard errors above the dip between it and any higher one. The search starts after the first bin that lies wholly above 0.1 THz, and at most the ten highest are listed.
| Energy (meV) | THz | S (fm² per meV and atom) | Standard error of S over ten batches of directions |
| --- | --- | --- | --- |
| 1.7 | 0.41 | 0.6084 | ±0.0159 |
| 2.9 | 0.71 | 0.5221 | ±0.0129 |
| 4.2 | 1.01 | 0.2927 | ±0.0051 |
| 5.1 | 1.24 | 0.2607 | ±0.0085 |
| 6.0 | 1.46 | 0.3065 | ±0.0042 |
| 7.9 | 1.91 | 0.2115 | ±0.0035 |
| 9.1 | 2.21 | 0.1421 | ±0.0027 |
| 9.8 | 2.36 | 0.1267 | ±0.0022 |
| 10.4 | 2.51 | 0.1291 | ±0.0027 |
| 11.6 | 2.81 | 0.1078 | ±0.0028 |

Limits and warnings
The bars cover the sampling alone. Incoherent scattering, absorption, scattering by several phonons and the modes' widths are left out, as is which Q and E an instrument can reach.
With the force constants interpolated between the supercell's own wave vectors, S19 has imaginary modes down to 0.35i THz, which are left out of any sum that meets them. At q = (−3/10, 1/5, 1/10) in the conventional cell's reciprocal axes, interpolation gives 0.35i THz, and a supercell that holds that wave vector gives 0.38 THz. So that mode is an artefact of the interpolation. False softness tends to overstate the atoms' thermal motion, and makes other values that hang on the lowest modes less sure.
In S19 50% of the rms force at 300 K isn't harmonic, so its values at that temperature and above are rough.
No separate long-range electric term is added to the phonons, so the splitting of longitudinal from transverse optical modes is missing at Γ and rough near it.
The potential has no spins, and magnetic scattering is left out.

Wall time and hardware
The phonons, the pair distributions and the neutron spectra together, in the learned potential, for S19 (24 atoms in the cell): 12 s on one H100 and 20 CPU cores, both shared with up to five other calculations.
